# A swap for S2: KLuBr4

Its self-consistent runs, the preliminary ones and those for corrections included. Energies and band edges depend on the cutoff and k-points, and different programs and functionals share no zero. A gap that is reported also takes in k-points off these meshes
| Program | Functional | Cutoff (eV) | Cell | Å³/atom | k-points | Energy (eV) | Band edges on its mesh (eV) | Pressure (GPa) | Largest force (eV/Å) |
| --- | --- | --- | --- | --- | --- | --- | --- | --- | --- |
| Our DFT code | r2scan+rvv10 | 500 | K4Lu4Br16 | 33.691 | 6 | −109843.32368 | 2.3522 7.0480 | −0.185 | 0.0515 |
| Our DFT code | r2scan+rvv10 | 500 | K4Lu4Br16 | 33.539 | 6 | −109843.32695 | 2.3945 7.0970 | 0.005 | 0.0060 |
| Our DFT code | r2scan+rvv10 | 500 | K4Lu4Br16 | 33.539 | 21 | −109843.32723 | 2.3945 7.0886 | 0.005 | 0.0061 |
| Our DFT code | r2scan+rvv10 | 500 | Lu16K16Br64 | 33.539 | 2 | −439371.51636 | 2.7540 6.7455 | 0.110 | 0.0131 |
| Our DFT code | r2scan+rvv10 (spin) | 500 | Lu16K16Br64 | 33.539 | 2 | −439371.51636 | 2.7540 6.7455 | 0.110 | 0.0131 |
| Our DFT code | r2scan+rvv10 | 500 | Lu16K16Br64 | 33.539 | 2 | −439370.93898 | 2.9217 6.5703 | 0.134 | 0.0115 |
| Our DFT code | r2scan+rvv10 (spin) | 500 | Lu16K16Br64 | 33.539 | 2 | −439370.93898 | 2.9217 6.5703 | 0.134 | 0.0115 |
| Our DFT code | r2scan+rvv10 | 500 | Lu16K16Br64 | 33.539 | 2 | −439370.82251 | 3.4306 6.7273 | −0.001 | 0.0118 |
| Our DFT code | r2scan+rvv10 (spin) | 500 | Lu16K16Br64 | 33.539 | 2 | −439370.82251 | 3.4306 6.7273 | −0.001 | 0.0118 |
| Our DFT code | r2scan+rvv10 | 500 | K4Lu4Br16 | 33.539 | 12 | −109843.32721 | 2.3945 7.0882 | 0.005 | 0.0061 |
| Our DFT code | r2scan+rvv10 | 500 | K4Lu4Br16 | 33.539 | 6 | −109843.32695 | 2.3945 7.0970 |  |  |
| Our DFT code | r2scan+rvv10 | 500 | K4Lu4Br16 | 33.539 | 6 | −109843.32687 | 2.3945 7.0976 | 0.005 | 0.0062 |
| Our DFT code | r2scan+rvv10 | 500 | Lu16K16Br64 | 33.539 | 4 | −439371.51796 | 2.7540 6.7426 | 0.110 | 0.0129 |
| Our DFT code | r2scan+rvv10 | 500 | K16Lu16Br64 | 33.539 | 2 | −439373.30881 | 2.3952 7.0958 | −0.015 | 0.0129 |
| Our DFT code | r2scan+rvv10 | 500 | K16Lu16Br64 | 33.539 | 4 | −439373.31021 | 2.3952 7.0859 | −0.015 | 0.0129 |
